# Thermal conductivity of the lattice: Sr3Sn2Mo7O28, polymorph S45

The nominal charges in Sr3Sn2Mo7O28 are Sr +2, Sn +4, Mo +6 and O -2.

Thermal conductivity of the lattice of polymorph S45, from three-phonon and isotope scattering in the learned potential (phono3py, relaxation times, with the terms between branches)
| T (K) | Mean over directions (W/(m K)) | Share from coherence between branches |
| --- | --- | --- |
| 100 | 0.688 | 37% |
| 200 | 0.660 | 64% |
| 300 | 0.690 | 74% |
| 600 | 0.757 | 85% |
| 900 | 0.790 | 90% |

At 300 K, in W/(m K)
| Mean | Error bar | Along a | Along b | Along c | Mean with 30 nm grains |
| --- | --- | --- | --- | --- | --- |
| 0.69 | ±0.15 | 0.676 | 0.736 | 0.669 | 0.669 |

Sources of the error bar of S45, added in quadrature
| Source | Arithmetic | Change (W/(m K)) |
| --- | --- | --- |
| Mesh, carried on to an endless one | (0.690 − 0.646)/(∛(108/50) − 1) | 0.150 |
| Range of the constants | 0.642 − 0.646 | −0.004 |

Diffusivity κ/C and effusivity √(κC) of S45, from the mean conductivity and the harmonic heat capacity
| T (K) | κ (W/(m K)) | C (MJ/(m³ K)) | Diffusivity (mm²/s) | Effusivity (W √s/(m² K)) |
| --- | --- | --- | --- | --- |
| 100 | 0.688 | 0.966 | 0.713 | 820 |
| 300 | 0.690 | 1.86 | 0.371 | 1130 |
| 600 | 0.757 | 2.26 | 0.335 | 1310 |

The modes of S45 at 300 K, with medians weighted by the heat carried as particles
| Median frequency (THz) | Speed (km/s) | Lifetime (ps) | Mean free path (nm) |
| --- | --- | --- | --- |
| 1.4 | 1.34 | 0.92 | 1.0 |

Anharmonicity of S45
| T (K) | Width ÷ frequency, capped at 100%, mean by heat capacity | Heat capacity in overdamped modes | Anharmonic share of the rms force |
| --- | --- | --- | --- |
| 100 | 3.0% | 0.0% | 17% |
| 300 | 7.0% | 0.0% | 31% |
| 600 | 12.3% | 0.0% | 46% |

Limits and warnings
The bar is the mean's alone, and covers the mesh and the range of the third-order constants, but those constants weren't tested against DFT for S45. It doesn't cover the harmonic supercell's size, four-phonon scattering, the shift of frequencies with temperature or defects, which may matter more.
With the force constants interpolated between the supercell's own wave vectors, S45 has imaginary modes down to 0.23i THz, which are left out of any sum that meets them. At q = (1/8, 0, 0) in the conventional cell's reciprocal axes, interpolation gives 0.23i THz, and a supercell that holds that wave vector gives 0.28 THz. So that mode is an artefact of the interpolation.
In S45 46% of the rms force at 600 K isn't harmonic, so its values at that temperature and above are rough.
No separate long-range electric term is added to the phonons, so the splitting of longitudinal from transverse optical modes is missing at Γ and rough near it.
The values are for a perfect crystal, and assume that the phase survives at each temperature.

Wall time and hardware
The test of anharmonicity, the third-order constants and phono3py's three runs, in the learned potential, for S45 (40 atoms in the cell): 874 s on one H100 and 20 CPU cores, both shared with up to five other calculations.






Further known sources of error: the Lorentzian lines, which overstate the terms between branches.